# A comparison of methods: K7Na7Tl7Ag7Hg8O18 (part 1 of 2)

The nominal charges in K7Na7Tl7Ag7Hg8O18 are K +1, Na +1, Tl +1, Ag +1, Hg +1 and O -2.

VASP's OUTCAR for polymorph F1, relaxed in r2SCAN+D3(BJ)
  FREE ENERGIE OF THE ION-ELECTRON SYSTEM (eV)
  ---------------------------------------------------
  free  energy   TOTEN  =     -1143.50616183 eV
  energy  without entropy=    -1143.50616183  energy(sigma->0) =    -1143.50616183
 Edisp (eV)   -6.64480
  in kB      -2.04945    -2.06665    -1.90183    -0.01694    -0.01934    -0.02837
  external pressure =       -2.01 kB  Pullay stress =        0.00 kB
 VOLUME and BASIS-vectors are now :
 -----------------------------------------------------------------------------
  energy-cutoff  :      600.00
  volume of cell :     1024.95
      direct lattice vectors                 reciprocal lattice vectors
     8.864682500 -0.004855738 -0.004383397     0.112793801 -0.014319553 -0.011231659
     1.365696815 10.759608393 -0.002728225     0.000035662  0.092927844 -0.030820718
     1.522128674  3.562719182 10.743750259     0.000046028  0.000017755  0.093064959
  length of vectors
     8.864684914 10.845935091 11.420946252     0.114252533  0.097905578  0.093064972

VASP's OUTCAR for polymorph F1, relaxed in r2SCAN+D4
  FREE ENERGIE OF THE ION-ELECTRON SYSTEM (eV)
  ---------------------------------------------------
  free  energy   TOTEN  =     -1140.85199634 eV
  energy  without entropy=    -1140.85199634  energy(sigma->0) =    -1140.85199634
  Edisp (eV):   -3.91865
  in kB      -2.27772    -2.33626    -2.16579     0.01884    -0.00318    -0.01943
  external pressure =       -2.26 kB  Pullay stress =        0.00 kB
 VOLUME and BASIS-vectors are now :
 -----------------------------------------------------------------------------
  energy-cutoff  :      600.00
  volume of cell :     1038.90
      direct lattice vectors                 reciprocal lattice vectors
     8.895584338 -0.002917824  0.004271654     0.112416035 -0.014307998 -0.011252453
     1.372834491 10.785570191  0.000772451     0.000045107  0.092712921 -0.030604316
     1.538747987  3.573715060 10.828504455    -0.000044349 -0.000000969  0.092355478
  length of vectors
     8.895585842 10.872589364 11.506332753     0.113880206  0.097633559  0.092355489

VASP's OUTCAR for polymorph F1, relaxed in r2SCAN+rVV10
  FREE ENERGIE OF THE ION-ELECTRON SYSTEM (eV)
  ---------------------------------------------------
  free  energy   TOTEN  =     -1117.51330318 eV
  energy  without entropy=    -1117.51330318  energy(sigma->0) =    -1117.51330318
  in kB      -2.25228    -2.23875    -2.10053     0.02191    -0.01268    -0.08957
  external pressure =       -2.20 kB  Pullay stress =        0.00 kB
 VOLUME and BASIS-vectors are now :
 -----------------------------------------------------------------------------
  energy-cutoff  :      600.00
  volume of cell :     1024.69
      direct lattice vectors                 reciprocal lattice vectors
     8.854353099 -0.018173241 -0.023979742     0.112877465 -0.014616192 -0.011569915
     1.392065818 10.763383194 -0.016146190     0.000106788  0.092847375 -0.030934415
     1.564071688  3.576758066 10.740775862     0.000252170  0.000106942  0.093030810
  length of vectors
     8.854404220 10.853042233 11.428201286     0.114406373  0.097865134  0.093031214

VASP's OUTCAR for polymorph F1-12, relaxed in r2SCAN+D3(BJ)
  FREE ENERGIE OF THE ION-ELECTRON SYSTEM (eV)
  ---------------------------------------------------
  free  energy   TOTEN  =     -1143.23223636 eV
  energy  without entropy=    -1143.23223636  energy(sigma->0) =    -1143.23223636
 Edisp (eV)   -6.63516
  in kB      -1.97988    -2.04951    -1.97619     0.05870    -0.05898    -0.07453
  external pressure =       -2.00 kB  Pullay stress =        0.00 kB
 VOLUME and BASIS-vectors are now :
 -----------------------------------------------------------------------------
  energy-cutoff  :      600.00
  volume of cell :     1027.24
      direct lattice vectors                 reciprocal lattice vectors
     8.765871390 -0.002657694 -0.003559477     0.114069372 -0.013398096 -0.013188234
     1.259138470 10.684841173  0.035835149     0.000014882  0.093700501 -0.033311126
     1.727866710  3.903078738 10.979699366     0.000036931 -0.000310160  0.091181619
  length of vectors
     8.765872515 10.758835659 11.780209895     0.115608219  0.099445539  0.091182154

VASP's OUTCAR for polymorph F1-12, relaxed in r2SCAN+D4
  FREE ENERGIE OF THE ION-ELECTRON SYSTEM (eV)
  ---------------------------------------------------
  free  energy   TOTEN  =     -1140.58540845 eV
  energy  without entropy=    -1140.58540845  energy(sigma->0) =    -1140.58540845
  Edisp (eV):   -3.92115
  in kB      -2.15838    -2.11461    -2.06430    -0.04925     0.14246    -0.02603
  external pressure =       -2.11 kB  Pullay stress =        0.00 kB
 VOLUME and BASIS-vectors are now :
 -----------------------------------------------------------------------------
  energy-cutoff  :      600.00
  volume of cell :     1040.13
      direct lattice vectors                 reciprocal lattice vectors
     8.805207294 -0.002169392 -0.004076706     0.113559735 -0.013248856 -0.013308366
     1.252430749 10.706352470  0.028462277     0.000007660  0.093489872 -0.033205772
     1.751723020  3.922062460 11.042855098     0.000041903 -0.000245855  0.090636964
  length of vectors
     8.805208505 10.779395906 11.848871516     0.115101947  0.099211791  0.090637307

VASP's OUTCAR for polymorph F1-12, relaxed in r2SCAN+rVV10
  FREE ENERGIE OF THE ION-ELECTRON SYSTEM (eV)
  ---------------------------------------------------
  free  energy   TOTEN  =     -1117.24446090 eV
  energy  without entropy=    -1117.24446090  energy(sigma->0) =    -1117.24446090
  in kB      -1.79543    -1.78282    -1.89246    -0.00716    -0.02370     0.01007
  external pressure =       -1.82 kB  Pullay stress =        0.00 kB
 VOLUME and BASIS-vectors are now :
 -----------------------------------------------------------------------------
  energy-cutoff  :      600.00
  volume of cell :     1025.64
      direct lattice vectors                 reciprocal lattice vectors
     8.760424044 -0.006281460 -0.006594892     0.114130095 -0.013530529 -0.013188736
     1.271256022 10.684771792  0.039272215     0.000042185  0.093708216 -0.033217708
     1.728562365  3.887783445 10.969756514     0.000068463 -0.000343614  0.091270718
  length of vectors
     8.760428778 10.760203642 11.765982574     0.115683606  0.099421566  0.091271391

VASP's OUTCAR for polymorph S15, relaxed in r2SCAN+D3(BJ)
  FREE ENERGIE OF THE ION-ELECTRON SYSTEM (eV)
  ---------------------------------------------------
  free  energy   TOTEN  =     -1142.88809441 eV
  energy  without entropy=    -1142.88809441  energy(sigma->0) =    -1142.88809441
 Edisp (eV)   -6.46557
  in kB      -1.97602    -1.97602    -1.89252     0.07533     0.06024     0.05517
  external pressure =       -1.95 kB  Pullay stress =        0.00 kB
 VOLUME and BASIS-vectors are now :
 -----------------------------------------------------------------------------
  energy-cutoff  :      600.00
  volume of cell :     1052.19
      direct lattice vectors                 reciprocal lattice vectors
     8.639374368  0.011898854  0.004124759     0.115786140 -0.020790426 -0.017559862
     1.967685279 10.961516048 -0.003639214    -0.000112845  0.091239600 -0.026847282
     2.273073447  3.272870337 11.113187300    -0.000043012  0.000037595  0.089980912
  length of vectors
     8.639383546 11.136724504 11.805993186     0.118941250  0.095107591  0.089980930

VASP's OUTCAR for polymorph S15, relaxed in r2SCAN+D4
  FREE ENERGIE OF THE ION-ELECTRON SYSTEM (eV)
  ---------------------------------------------------
  free  energy   TOTEN  =     -1140.31479106 eV
  energy  without entropy=    -1140.31479106  energy(sigma->0) =    -1140.31479106
  Edisp (eV):   -3.81052
  in kB      -2.02208    -2.03698    -2.00034     0.05261     0.01771    -0.00967
  external pressure =       -2.02 kB  Pullay stress =        0.00 kB
 VOLUME and BASIS-vectors are now :
 -----------------------------------------------------------------------------
  energy-cutoff  :      600.00
  volume of cell :     1068.38
      direct lattice vectors                 reciprocal lattice vectors
     8.687260235  0.008830458  0.000648958     0.115132868 -0.020139909 -0.017478263
     1.925710794 11.005542692  0.003546128    -0.000090378  0.090887780 -0.026875036
     2.275453360  3.307461649 11.177741040    -0.000006656 -0.000027665  0.089473056
  length of vectors
     8.687264747 11.172750090 11.876821347     0.118180721  0.094777974  0.089473060

VASP's OUTCAR for polymorph S15, relaxed in r2SCAN+rVV10
  FREE ENERGIE OF THE ION-ELECTRON SYSTEM (eV)
  ---------------------------------------------------
  free  energy   TOTEN  =     -1116.87453324 eV
  energy  without entropy=    -1116.87453324  energy(sigma->0) =    -1116.87453324
  in kB      -2.23908    -2.24686    -2.11369     0.03534     0.03774     0.05450
  external pressure =       -2.20 kB  Pullay stress =        0.00 kB
 VOLUME and BASIS-vectors are now :
 -----------------------------------------------------------------------------
  energy-cutoff  :      600.00
  volume of cell :     1051.22
      direct lattice vectors                 reciprocal lattice vectors
     8.634870289  0.011939865  0.000353793     0.115838939 -0.020767303 -0.017673671
     1.966505004 10.964782758  0.005029092    -0.000125056  0.091235823 -0.026855244
     2.281338412  3.272543956 11.107251303    -0.000003633 -0.000040648  0.090043998
  length of vectors
     8.634878551 11.139731961 11.801910032     0.119005459  0.095106231  0.090044007

VASP's OUTCAR for polymorph F1-16, relaxed in r2SCAN+D3(BJ)
  FREE ENERGIE OF THE ION-ELECTRON SYSTEM (eV)
  ---------------------------------------------------
  free  energy   TOTEN  =     -1143.26225665 eV
  energy  without entropy=    -1143.26225665  energy(sigma->0) =    -1143.26225665
 Edisp (eV)   -6.67704
  in kB      -2.04890    -2.06563    -2.10086    -0.03312    -0.09397    -0.02326
  external pressure =       -2.07 kB  Pullay stress =        0.00 kB
 VOLUME and BASIS-vectors are now :
 -----------------------------------------------------------------------------
  energy-cutoff  :      600.00
  volume of cell :     1018.94
      direct lattice vectors                 reciprocal lattice vectors
     9.113952996 -0.002204941 -0.004394653     0.109714194 -0.011679777 -0.010065991
     1.155326902 10.850515501  0.002400222     0.000007561  0.092167476 -0.030563907
     1.309066879  3.416721523 10.303672744     0.000046793 -0.000026452  0.097055598
  length of vectors
     9.113954322 10.911850102 10.934043811     0.110792354  0.097103018  0.097055613

VASP's OUTCAR for polymorph F1-16, relaxed in r2SCAN+D4
  FREE ENERGIE OF THE ION-ELECTRON SYSTEM (eV)
  ---------------------------------------------------
  free  energy   TOTEN  =     -1140.58536620 eV
  energy  without entropy=    -1140.58536620  energy(sigma->0) =    -1140.58536620
  Edisp (eV):   -3.93233
  in kB      -2.24240    -2.24803    -2.25865     0.00001    -0.10754    -0.02307
  external pressure =       -2.25 kB  Pullay stress =        0.00 kB
 VOLUME and BASIS-vectors are now :
 -----------------------------------------------------------------------------
  energy-cutoff  :      600.00
  volume of cell :     1031.93
      direct lattice vectors                 reciprocal lattice vectors
     9.157192091 -0.002363829  0.006242479     0.109207684 -0.011640235 -0.010132702
     1.160631058 10.879526564  0.010815009     0.000044500  0.091941299 -0.030462858
     1.327274778  3.432530473 10.361811104    -0.000065839 -0.000088950  0.096546125
  length of vectors
     9.157194524 10.941264994 10.995956217     0.110292724  0.096856544  0.096546188

VASP's OUTCAR for polymorph F1-16, relaxed in r2SCAN+rVV10
  FREE ENERGIE OF THE ION-ELECTRON SYSTEM (eV)
  ---------------------------------------------------
  free  energy   TOTEN  =     -1117.26795541 eV
  energy  without entropy=    -1117.26795541  energy(sigma->0) =    -1117.26795541
  in kB      -2.39373    -2.60720    -2.61453    -0.00396    -0.17757     0.00715
  external pressure =       -2.54 kB  Pullay stress =        0.00 kB
 VOLUME and BASIS-vectors are now :
 -----------------------------------------------------------------------------
  energy-cutoff  :      600.00
  volume of cell :     1018.42
      direct lattice vectors                 reciprocal lattice vectors
     9.105788956 -0.036013266 -0.012558180     0.109754812 -0.013735849 -0.008056117
     1.356587636 10.844712614 -0.008604021     0.000322175  0.092146221 -0.030643696
     1.184687082  3.422607250 10.304305428     0.000134031  0.000060201  0.097011407
  length of vectors
     9.105868831 10.929235825 10.922290704     0.110903983  0.097108526  0.097011519

VASP's OUTCAR for polymorph F1-20, relaxed in r2SCAN+D3(BJ)
  FREE ENERGIE OF THE ION-ELECTRON SYSTEM (eV)
  ---------------------------------------------------
  free  energy   TOTEN  =     -1142.98881569 eV
  energy  without entropy=    -1142.98881569  energy(sigma->0) =    -1142.98881569
 Edisp (eV)   -6.60563
  in kB      -2.06475    -2.12776    -1.96607     0.05620    -0.02613    -0.08335
  external pressure =       -2.05 kB  Pullay stress =        0.00 kB
 VOLUME and BASIS-vectors are now :
 -----------------------------------------------------------------------------
  energy-cutoff  :      600.00
  volume of cell :     1031.98
      direct lattice vectors                 reciprocal lattice vectors
     8.969615625 -0.012671737 -0.001824255     0.111459005 -0.018001882 -0.015046498
     1.707993047 10.580624560 -0.006642335     0.000127132  0.094472310 -0.031136000
     2.045376341  3.579411332 10.868939288     0.000018785  0.000054713  0.091983745
  length of vectors
     8.969624762 10.717597699 11.624525414     0.113901601  0.099471021  0.091983763

VASP's OUTCAR for polymorph F1-20, relaxed in r2SCAN+D4
  FREE ENERGIE OF THE ION-ELECTRON SYSTEM (eV)
  ---------------------------------------------------
  free  energy   TOTEN  =     -1140.36001887 eV
  energy  without entropy=    -1140.36001887  energy(sigma->0) =    -1140.36001887
  Edisp (eV):   -3.90881
  in kB      -2.28617    -2.44661    -2.29110     0.06262    -0.01757    -0.06355
  external pressure =       -2.34 kB  Pullay stress =        0.00 kB
 VOLUME and BASIS-vectors are now :
 -----------------------------------------------------------------------------
  energy-cutoff  :      600.00
  volume of cell :     1045.64
      direct lattice vectors                 reciprocal lattice vectors
     9.023697173 -0.009578026  0.001934463     0.110803467 -0.017969629 -0.015016900
     1.722040124 10.615015116  0.004004302     0.000106655  0.094200608 -0.031101517
     2.063557349  3.601770194 10.916156498    -0.000019675 -0.000031371  0.091621404
  length of vectors
     9.023702464 10.753789292 11.678762356     0.113251151  0.099202169  0.091621412

VASP's OUTCAR for polymorph F1-20, relaxed in r2SCAN+rVV10
  FREE ENERGIE OF THE ION-ELECTRON SYSTEM (eV)
  ---------------------------------------------------
  free  energy   TOTEN  =     -1117.00558810 eV
  energy  without entropy=    -1117.00558810  energy(sigma->0) =    -1117.00558810
  in kB      -2.24504    -2.50135    -2.18355    -0.06027    -0.12382    -0.05795
  external pressure =       -2.31 kB  Pullay stress =        0.00 kB
 VOLUME and BASIS-vectors are now :
 -----------------------------------------------------------------------------
  energy-cutoff  :      600.00
  volume of cell :     1031.18
      direct lattice vectors                 reciprocal lattice vectors
     8.955011856  0.019207616 -0.019424717     0.111674708 -0.017938878 -0.015250232
     1.697398368 10.593591267 -0.031519379    -0.000270549  0.094346518 -0.031433908
     2.065133264  3.624069787 10.859599200     0.000198969  0.000241748  0.091965916
  length of vectors
     8.955053522 10.728761840 11.633123055     0.114129809  0.099445610  0.091966449

VASP's OUTCAR for polymorph S10, relaxed in r2SCAN+D3(BJ)
  FREE ENERGIE OF THE ION-ELECTRON SYSTEM (eV)
  ---------------------------------------------------
  free  energy   TOTEN  =     -1142.57135591 eV
  energy  without entropy=    -1142.57135591  energy(sigma->0) =    -1142.57135591
 Edisp (eV)   -6.53639
  in kB      -1.96601    -2.07572    -2.18698    -0.00581    -0.02808    -0.04132
  external pressure =       -2.08 kB  Pullay stress =        0.00 kB
 VOLUME and BASIS-vectors are now :
 -----------------------------------------------------------------------------
  energy-cutoff  :      600.00
  volume of cell :     1042.66
      direct lattice vectors                 reciprocal lattice vectors
    10.033959250 -0.006456128 -0.005346316     0.099614953 -0.050595336 -0.026367201
     4.950842392  9.749394002 -0.003638149     0.000057883  0.102535417 -0.015184659
     3.619955720  1.575556942 10.652851735     0.000050013  0.000009626  0.093853159
  length of vectors
    10.033962752 10.934419831 11.360885053     0.114796586  0.103653698  0.093853173

VASP's OUTCAR for polymorph S10, relaxed in r2SCAN+D4
  FREE ENERGIE OF THE ION-ELECTRON SYSTEM (eV)
  ---------------------------------------------------
  free  energy   TOTEN  =     -1139.97933896 eV
  energy  without entropy=    -1139.97933896  energy(sigma->0) =    -1139.97933896
  Edisp (eV):   -3.87646
  in kB      -2.33824    -2.42329    -2.43658    -0.01406     0.02237    -0.06622
  external pressure =       -2.40 kB  Pullay stress =        0.00 kB
 VOLUME and BASIS-vectors are now :
 -----------------------------------------------------------------------------
  energy-cutoff  :      600.00
  volume of cell :     1056.56
      direct lattice vectors                 reciprocal lattice vectors
    10.062842387 -0.019191093 -0.022267496     0.099222279 -0.050196040 -0.025980819
     4.952732340  9.789113964  0.001794774     0.000160942  0.102075658 -0.015242319
     3.610386712  1.593500459 10.709569323     0.000206277 -0.000121475  0.093322971
  length of vectors
    10.062885324 10.970702487 11.413545068     0.114191533  0.103207530  0.093323278

VASP's OUTCAR for polymorph S10, relaxed in r2SCAN+rVV10
  FREE ENERGIE OF THE ION-ELECTRON SYSTEM (eV)
  ---------------------------------------------------
  free  energy   TOTEN  =     -1116.59786281 eV
  energy  without entropy=    -1116.59786281  energy(sigma->0) =    -1116.59786281
  in kB      -2.06272    -2.21317    -2.36374    -0.07808    -0.05765    -0.02732
  external pressure =       -2.21 kB  Pullay stress =        0.00 kB
 VOLUME and BASIS-vectors are now :
 -----------------------------------------------------------------------------
  energy-cutoff  :      600.00
  volume of cell :     1042.44
      direct lattice vectors                 reciprocal lattice vectors
    10.026168351  0.024285961  0.012360670     0.099893575 -0.050506483 -0.026147615
     4.929688265  9.758141629 -0.015497653    -0.000229460  0.102569985 -0.015404082
     3.606817089  1.610332898 10.668873633    -0.000116067  0.000207509  0.093738525
  length of vectors
    10.026205384 10.932675547 11.376606091     0.114949245  0.103720491  0.093738826

VASP's OUTCAR for polymorph S19, relaxed in r2SCAN+D3(BJ)
  FREE ENERGIE OF THE ION-ELECTRON SYSTEM (eV)
  ---------------------------------------------------
  free  energy   TOTEN  =     -1142.97486364 eV
  energy  without entropy=    -1142.97486364  energy(sigma->0) =    -1142.97486364
 Edisp (eV)   -6.48276
  in kB      -2.12952    -2.13150    -1.99368    -0.03175    -0.06519     0.00229
  external pressure =       -2.08 kB  Pullay stress =        0.00 kB
 VOLUME and BASIS-vectors are now :
 -----------------------------------------------------------------------------
  energy-cutoff  :      600.00
  volume of cell :     1049.84
      direct lattice vectors                 reciprocal lattice vectors
     8.674306571  0.017472583 -0.005240712     0.115319493 -0.022618198 -0.014990989
     2.162881559 11.009001539  0.027925349    -0.000199047  0.090940479 -0.026261568
     2.054826735  3.182540783 11.005160767     0.000055421 -0.000241530  0.090925959
  length of vectors
     8.674325752 11.219489799 11.638919291     0.118468975  0.094656645  0.090926297

VASP's OUTCAR for polymorph S19, relaxed in r2SCAN+D4
  FREE ENERGIE OF THE ION-ELECTRON SYSTEM (eV)
  ---------------------------------------------------
  free  energy   TOTEN  =     -1140.39123536 eV
  energy  without entropy=    -1140.39123536  energy(sigma->0) =    -1140.39123536
  Edisp (eV):   -3.83524
  in kB      -2.05842    -2.16055    -2.02726    -0.00741    -0.06757     0.01135
  external pressure =       -2.08 kB  Pullay stress =        0.00 kB
 VOLUME and BASIS-vectors are now :
 -----------------------------------------------------------------------------
  energy-cutoff  :      600.00
  volume of cell :     1062.52
      direct lattice vectors                 reciprocal lattice vectors
     8.719626139  0.015172303  0.000431148     0.114723306 -0.022270886 -0.014933353
     2.147761366 11.042505889  0.031599713    -0.000156472  0.090663954 -0.025986945
     2.053497144  3.170178586 11.047840010    -0.000004030 -0.000258453  0.090590343
  length of vectors
     8.719639349 11.249480599 11.675686347     0.117815255  0.094314889  0.090590712

VASP's OUTCAR for polymorph S19, relaxed in r2SCAN+rVV10
  FREE ENERGIE OF THE ION-ELECTRON SYSTEM (eV)
  ---------------------------------------------------
  free  energy   TOTEN  =     -1116.97624062 eV
  energy  without entropy=    -1116.97624062  energy(sigma->0) =    -1116.97624062
  in kB      -2.04126    -2.05979    -1.90802    -0.03495    -0.04513    -0.00602
  external pressure =       -2.00 kB  Pullay stress =        0.00 kB
 VOLUME and BASIS-vectors are now :
 -----------------------------------------------------------------------------
  energy-cutoff  :      600.00
  volume of cell :     1048.05
      direct lattice vectors                 reciprocal lattice vectors
     8.660114086  0.019012400 -0.004043617     0.115514651 -0.022659401 -0.015023974
     2.162668493 11.004623580  0.030731859    -0.000212055  0.090986160 -0.026351750
     2.058462683  3.193616499 11.010213577     0.000043016 -0.000262284  0.090892795
  length of vectors
     8.660135900 11.215160257 11.647371290     0.118670986  0.094725609  0.090893184

VASP's OUTCAR for polymorph S17, relaxed in r2SCAN+D3(BJ)
  FREE ENERGIE OF THE ION-ELECTRON SYSTEM (eV)
  ---------------------------------------------------
  free  energy   TOTEN  =     -1143.15000511 eV
  energy  without entropy=    -1143.15000511  energy(sigma->0) =    -1143.15000511
 Edisp (eV)   -6.57098
  in kB      -2.18098    -2.08432    -2.06510    -0.11282     0.03595    -0.03020
  external pressure =       -2.11 kB  Pullay stress =        0.00 kB
 VOLUME and BASIS-vectors are now :
 -----------------------------------------------------------------------------
  energy-cutoff  :      600.00
  volume of cell :     1036.09
      direct lattice vectors                 reciprocal lattice vectors
     8.925893951 -0.002868805 -0.001025218     0.112026532 -0.018623186 -0.009390361
     1.809369757 10.887207769 -0.006077745     0.000026340  0.091831108 -0.027640104
     1.426772706  3.207918960 10.659306192     0.000010790  0.000050569  0.093798073
  length of vectors
     8.925894471 11.036536996 11.222621481     0.113951507  0.095900617  0.093798088

VASP's OUTCAR for polymorph S17, relaxed in r2SCAN+D4
  FREE ENERGIE OF THE ION-ELECTRON SYSTEM (eV)
  ---------------------------------------------------
  free  energy   TOTEN  =     -1140.52601593 eV
  energy  without entropy=    -1140.52601593  energy(sigma->0) =    -1140.52601593
  Edisp (eV):   -3.88352
  in kB      -2.39963    -2.26974    -2.22531    -0.11641     0.00681    -0.04186
  external pressure =       -2.30 kB  Pullay stress =        0.00 kB
 VOLUME and BASIS-vectors are now :
 -----------------------------------------------------------------------------
  energy-cutoff  :      600.00
  volume of cell :     1048.74
      direct lattice vectors                 reciprocal lattice vectors
     8.965730298 -0.010403020  0.003092029     0.111517617 -0.018481204 -0.009422531
     1.808251795 10.920756707 -0.018764118     0.000115622  0.091502516 -0.027404186
     1.435351319  3.203849485 10.703702118    -0.000032012  0.000165747  0.093380300
  length of vectors
     8.965736866 11.069464924 11.264729200     0.113430674  0.095518130  0.093380453

VASP's OUTCAR for polymorph S17, relaxed in r2SCAN+rVV10
  FREE ENERGIE OF THE ION-ELECTRON SYSTEM (eV)
  ---------------------------------------------------
  free  energy   TOTEN  =     -1117.15702377 eV
  energy  without entropy=    -1117.15702377  energy(sigma->0) =    -1117.15702377
  in kB      -2.14410    -2.16290    -1.93340    -0.14838     0.07045    -0.00801
  external pressure =       -2.08 kB  Pullay stress =        0.00 kB
 VOLUME and BASIS-vectors are now :
 -----------------------------------------------------------------------------
  energy-cutoff  :      600.00
  volume of cell :     1034.43
      direct lattice vectors                 reciprocal lattice vectors
     8.914028289  0.034365184 -0.021291516     0.112229813 -0.018207015 -0.009673482
     1.768467292 10.902360812 -0.002552852    -0.000420015  0.091784897 -0.027701985
     1.440181290  3.220225328 10.647726265     0.000224317 -0.000014401  0.093890779
  length of vectors
     8.914119958 11.044860993 11.216864443     0.114107855  0.095875146  0.093891048

VASP's OUTCAR for polymorph S67, relaxed in r2SCAN+D3(BJ)
  FREE ENERGIE OF THE ION-ELECTRON SYSTEM (eV)
  ---------------------------------------------------
  free  energy   TOTEN  =     -1142.67165436 eV
  energy  without entropy=    -1142.67165436  energy(sigma->0) =    -1142.67165436
 Edisp (eV)   -6.30364
  in kB      -2.04904    -1.87936    -2.16983    -0.06215    -0.03076    -0.01326
  external pressure =       -2.03 kB  Pullay stress =        0.00 kB
 VOLUME and BASIS-vectors are now :
 -----------------------------------------------------------------------------
  energy-cutoff  :      600.00
  volume of cell :     1077.65
      direct lattice vectors                 reciprocal lattice vectors
     9.023619034  0.003733346  0.013747216     0.110756632  0.023583184  0.035374895
    -2.255000231 10.599527995 -0.006060544    -0.000072485  0.094340958  0.021958454
    -3.038391071 -2.623664088 11.262119966    -0.000135235  0.000021981  0.088761865
  length of vectors
     9.023630278 10.836745660 11.956202561     0.118636340  0.096862766  0.088761971

VASP's OUTCAR for polymorph S67, relaxed in r2SCAN+D4
  FREE ENERGIE OF THE ION-ELECTRON SYSTEM (eV)
  ---------------------------------------------------
  free  energy   TOTEN  =     -1140.19211481 eV
  energy  without entropy=    -1140.19211481  energy(sigma->0) =    -1140.19211481
  Edisp (eV):   -3.75554
  in kB      -1.97614    -1.91067    -2.07361    -0.03629    -0.06204    -0.03105
  external pressure =       -1.99 kB  Pullay stress =        0.00 kB
 VOLUME and BASIS-vectors are now :
 -----------------------------------------------------------------------------
  energy-cutoff  :      600.00
  volume of cell :     1092.36
      direct lattice vectors                 reciprocal lattice vectors
     9.082099261  0.002056974  0.012955874     0.110051174  0.023948112  0.035122978
    -2.312385329 10.641133972 -0.010088599    -0.000052603  0.093984329  0.021953088
    -3.031596974 -2.641117917 11.299741989    -0.000126228  0.000056453  0.088476925
  length of vectors
     9.082108735 10.889488505 11.993758923     0.117976255  0.096514221  0.088477033

VASP's OUTCAR for polymorph S67, relaxed in r2SCAN+rVV10
  FREE ENERGIE OF THE ION-ELECTRON SYSTEM (eV)
  ---------------------------------------------------
  free  energy   TOTEN  =     -1116.65038993 eV
  energy  without entropy=    -1116.65038993  energy(sigma->0) =    -1116.65038993
  in kB      -2.17839    -1.94265    -2.13062    -0.05606    -0.01422    -0.06345
  external pressure =       -2.08 kB  Pullay stress =        0.00 kB
 VOLUME and BASIS-vectors are now :
 -----------------------------------------------------------------------------
  energy-cutoff  :      600.00
  volume of cell :     1075.43
      direct lattice vectors                 reciprocal lattice vectors
     9.017569035  0.009033307  0.014433566     0.110814195  0.023571348  0.035501871
    -2.251828992 10.597167879 -0.007180461    -0.000129835  0.094352197  0.022065359
    -3.043016430 -2.634561151 11.247564389    -0.000142286  0.000029986  0.088876666
  length of vectors
     9.017585111 10.833778308 11.946069066     0.118725638  0.096898060  0.088876785

VASP's OUTCAR for polymorph S91, relaxed in r2SCAN+D3(BJ)
  FREE ENERGIE OF THE ION-ELECTRON SYSTEM (eV)
  ---------------------------------------------------
  free  energy   TOTEN  =     -1142.53830794 eV
  energy  without entropy=    -1142.53830794  energy(sigma->0) =    -1142.53830794
 Edisp (eV)   -6.27028
  in kB      -2.55994    -1.97503    -2.75387    -0.17593     0.16906     0.32305
  external pressure =       -2.43 kB  Pullay stress =        0.00 kB
 VOLUME and BASIS-vectors are now :
 -----------------------------------------------------------------------------
  energy-cutoff  :      600.00
  volume of cell :     1084.35
      direct lattice vectors                 reciprocal lattice vectors
     9.348294210 -0.004070642 -0.003091336     0.106991672  0.019418667  0.035771141
    -1.840919646 10.139868115  0.001687106     0.000049605  0.098626267  0.020138151
    -3.401508943 -2.334426544 11.441194592     0.000028901 -0.000009297  0.087410156
  length of vectors
     9.348295607 10.305625327 12.162267226     0.114472167  0.100661255  0.087410161

VASP's OUTCAR for polymorph S91, relaxed in r2SCAN+D4
  FREE ENERGIE OF THE ION-ELECTRON SYSTEM (eV)
  ---------------------------------------------------
  free  energy   TOTEN  =     -1140.07474751 eV
  energy  without entropy=    -1140.07474751  energy(sigma->0) =    -1140.07474751
  Edisp (eV):   -3.74393
  in kB      -2.70761    -2.25134    -2.98799    -0.15493     0.15192     0.29533
  external pressure =       -2.65 kB  Pullay stress =        0.00 kB
 VOLUME and BASIS-vectors are now :
 -----------------------------------------------------------------------------
  energy-cutoff  :      600.00
  volume of cell :     1099.65
      direct lattice vectors                 reciprocal lattice vectors
     9.399246044  0.000428154 -0.003764378     0.106404900  0.019302303  0.035622644
    -1.846053411 10.179811385 -0.001815718     0.000003568  0.098237876  0.020081615
    -3.421981727 -2.349581242 11.494597338     0.000034847  0.000021839  0.087012231
  length of vectors
     9.399246808 10.345843432 12.221139837     0.113857606  0.100269395  0.087012241

VASP's OUTCAR for polymorph S91, relaxed in r2SCAN+rVV10
  FREE ENERGIE OF THE ION-ELECTRON SYSTEM (eV)
  ---------------------------------------------------
  free  energy   TOTEN  =     -1116.53790745 eV
  energy  without entropy=    -1116.53790745  energy(sigma->0) =    -1116.53790745
  in kB      -2.56978    -1.82693    -2.69345    -0.15395     0.19217     0.38095
  external pressure =       -2.36 kB  Pullay stress =        0.00 kB
 VOLUME and BASIS-vectors are now :
 -----------------------------------------------------------------------------
  energy-cutoff  :      600.00
  volume of cell :     1082.91
      direct lattice vectors                 reciprocal lattice vectors
     9.343518924  0.025334095 -0.005406572     0.106993479  0.019632814  0.035692591
    -1.863017909 10.121769275  0.017145190    -0.000255913  0.098715471  0.020297542
    -3.384003824 -2.361655031 11.443054692     0.000050935 -0.000138630  0.087375705
  length of vectors
     9.343554834 10.291809508 12.164390533     0.114485864  0.100780950  0.087375830

VASP's OUTCAR for polymorph S114, relaxed in r2SCAN+D3(BJ)
  FREE ENERGIE OF THE ION-ELECTRON SYSTEM (eV)
  ---------------------------------------------------
  free  energy   TOTEN  =     -1142.53170080 eV
  energy  without entropy=    -1142.53170080  energy(sigma->0) =    -1142.53170080
 Edisp (eV)   -6.32466
  in kB      -1.99000    -2.03546    -2.35656    -0.01260     0.04170     0.02774
  external pressure =       -2.13 kB  Pullay stress =        0.00 kB
 VOLUME and BASIS-vectors are now :
 -----------------------------------------------------------------------------
  energy-cutoff  :      600.00
  volume of cell :     1075.42
      direct lattice vectors                 reciprocal lattice vectors
     9.292822460  0.008890821  0.009841016     0.107549653  0.021794127  0.037231953
    -2.081743560 10.269878865  0.001819737    -0.000118748  0.097343775  0.024188248
    -3.330724660 -2.802393947 11.261671161    -0.000093963 -0.000034774  0.088760324
  length of vectors
     9.292831924 10.478743793 12.073623149     0.115879809  0.100304018  0.088760381

VASP's OUTCAR for polymorph S114, relaxed in r2SCAN+D4
  FREE ENERGIE OF THE ION-ELECTRON SYSTEM (eV)
  ---------------------------------------------------
  free  energy   TOTEN  =     -1140.05019060 eV
  energy  without entropy=    -1140.05019060  energy(sigma->0) =    -1140.05019060
  Edisp (eV):   -3.76747
  in kB      -2.24384    -2.20731    -2.48283     0.00840     0.04991    -0.01226
  external pressure =       -2.31 kB  Pullay stress =        0.00 kB
 VOLUME and BASIS-vectors are now :
 -----------------------------------------------------------------------------
  energy-cutoff  :      600.00
  volume of cell :     1091.17
      direct lattice vectors                 reciprocal lattice vectors
     9.346916222  0.007791051  0.011840026     0.106922423  0.021788126  0.036766400
    -2.103206000 10.316350942  0.002881054    -0.000111166  0.096904136  0.023992540
    -3.317211921 -2.803670267 11.308451707    -0.000111920 -0.000047501  0.088384828
  length of vectors
     9.346926968 10.528560231 12.113857432     0.115147276  0.099830185  0.088384912

VASP's OUTCAR for polymorph S114, relaxed in r2SCAN+rVV10
  FREE ENERGIE OF THE ION-ELECTRON SYSTEM (eV)
  ---------------------------------------------------
  free  energy   TOTEN  =     -1116.51805960 eV
  energy  without entropy=    -1116.51805960  energy(sigma->0) =    -1116.51805960
  in kB      -1.91097    -1.97002    -2.15318    -0.03228     0.01453    -0.01803
  external pressure =       -2.01 kB  Pullay stress =        0.00 kB
 VOLUME and BASIS-vectors are now :
 -----------------------------------------------------------------------------
  energy-cutoff  :      600.00
  volume of cell :     1073.20
      direct lattice vectors                 reciprocal lattice vectors
     9.285602604  0.015473806  0.003511728     0.107643021  0.021885665  0.037311654
    -2.089660065 10.265597243  0.007180061    -0.000171407  0.097360909  0.024225880
    -3.329601015 -2.805498605 11.251404714    -0.000033488 -0.000068962  0.088850686
  length of vectors
     9.285616161 10.476126073 12.064459100     0.116009318  0.100329802  0.088850719

VASP's OUTCAR for K2HgO2, relaxed in r2SCAN+D3(BJ)
  FREE ENERGIE OF THE ION-ELECTRON SYSTEM (eV)
  ---------------------------------------------------
  free  energy   TOTEN  =       -84.75792704 eV
  energy  without entropy=      -84.75792704  energy(sigma->0) =      -84.75792704
 Edisp (eV)   -0.49932
  in kB      -0.80679    -0.80679    -0.81927     0.00000     0.00000     0.00000
  external pressure =       -0.81 kB  Pullay stress =        0.00 kB
 VOLUME and BASIS-vectors are now :
 -----------------------------------------------------------------------------
  energy-cutoff  :      600.00
  volume of cell :      103.44
      direct lattice vectors                 reciprocal lattice vectors
    -3.856194312  0.000000000  0.000000000    -0.259323032  0.000000000 -0.071881336
    -0.000000000  3.856194312  0.000000000     0.000000000  0.259323032 -0.071881336
     1.928097156 -1.928097156 -6.955908563     0.000000000  0.000000000 -0.143762672
  length of vectors
     3.856194312  3.856194312  7.471263697     0.269101024  0.269101024  0.143762672

VASP's OUTCAR for K2HgO2, relaxed in r2SCAN+D4
  FREE ENERGIE OF THE ION-ELECTRON SYSTEM (eV)
  ---------------------------------------------------
  free  energy   TOTEN  =       -84.51563052 eV
  energy  without entropy=      -84.51563052  energy(sigma->0) =      -84.51563052
  Edisp (eV):   -0.25231
  in kB      -0.84530    -0.84530    -0.82719     0.00000     0.00000    -0.00000
  external pressure =       -0.84 kB  Pullay stress =        0.00 kB
 VOLUME and BASIS-vectors are now :
 -----------------------------------------------------------------------------
  energy-cutoff  :      600.00
  volume of cell :      104.68
      direct lattice vectors                 reciprocal lattice vectors
    -3.876988244  0.000000000  0.000000000    -0.257932172  0.000000000 -0.071796188
     0.000000000  3.876988244  0.000000000     0.000000000  0.257932172 -0.071796188
     1.938494122 -1.938494122 -6.964158029     0.000000000  0.000000000 -0.143592376
  length of vectors
     3.876988244  3.876988244  7.484318003     0.267738115  0.267738115  0.143592376
